# A search for the voltage window for F2-1: TiSi3PbSe9

Its self-consistent runs, the preliminary ones and those for corrections included. Energies and band edges depend on the cutoff and k-points, and different programs and functionals share no zero
| Program | Functional | Cutoff (eV) | Cell | Å³/atom | k-points | Energy (eV) | Pressure (GPa) | Largest force (eV/Å) |
| --- | --- | --- | --- | --- | --- | --- | --- | --- |
| VASP | r2scan+rvv10 (spin) | 500 | Si4Se8 | 28.550 | 8 | −154.07810 |  | 0.0555 |
| VASP | r2scan+rvv10 | 600 | Si4Se8 | 26.765 | 6 | −154.13678 | 0.025 | 0.0063 |
| VASP | r2scan+rvv10 | 600 | Si4Se8 | 26.777 | 6 | −154.13682 | −0.002 | 0.0020 |
| VASP | r2scan+rvv10 | 600 | Si4Se8 | 26.777 | 24 | −154.15524 | 0.006 | 0.0140 |
| VASP | r2scan+rvv10 (spin) | 500 | Ti1Se2 | 23.178 | 12 | −47.06213 |  | 0.1038 |
| VASP | r2scan+rvv10 | 600 | Ti1Se2 | 22.081 | 24 | −47.12105 | −0.026 | 0.0028 |
| VASP | r2scan+rvv10 (spin) | 500 | Ti1Se2 | 22.081 | 50 | −47.12817 |  | 0.0395 |
| VASP | r2scan+rvv10 | 500 | Ti1Se2 | 22.081 | 50 | −47.12817 |  | 0.0394 |
| VASP | r2scan+rvv10 | 600 | Ti1Se2 | 22.081 | 202 | −47.13847 | 0.206 | 0.0522 |
| VASP | r2scan+rvv10 (spin) | 500 | Si4Pb8Se16 | 30.425 | 4 | −722.88004 |  | 0.0894 |
| VASP | r2scan+rvv10 | 600 | Si4Pb8Se16 | 28.580 | 4 | −723.08441 | 0.048 | 0.0083 |
| VASP | r2scan+rvv10 | 600 | Si4Pb8Se16 | 28.580 | 14 | −723.19399 | −0.008 | 0.0319 |
| VASP | r2scan+rvv10 (spin) | 500 | Si2Se4 | 31.674 | 8 | −76.92326 |  | 0.0597 |
| VASP | r2scan+rvv10 | 600 | Si2Se4 | 28.003 | 8 | −76.99636 | 0.027 | 0.0018 |
| VASP | r2scan+rvv10 | 600 | Si2Se4 | 28.027 | 8 | −76.99661 | 0.007 | 0.0023 |
| VASP | r2scan+rvv10 | 600 | Si2Se4 | 28.027 | 27 | −76.99295 | 0.039 | 0.0080 |
| VASP | r2scan+rvv10 (spin) | 500 | Li6Si6Se12 | 22.720 | 7 | −267.09095 |  | 0.0723 |
| VASP | r2scan+rvv10 | 600 | Li6Si6Se12 | 22.090 | 6 | −267.15551 | 0.006 | 0.0176 |
| VASP | r2scan+rvv10 | 600 | Li6Si6Se12 | 22.090 | 26 | −267.16372 | 0.026 | 0.0236 |
| VASP | r2scan+rvv10 (spin) | 500 | Li1Ti4Se8 | 22.467 | 8 | −194.43949 |  | 0.0911 |
| VASP | r2scan+rvv10 (spin) | 600 | Li1Ti4Se8 | 21.383 | 10 | −194.54435 | −0.005 | 0.0126 |
| VASP | r2scan+rvv10 | 500 | Li1Ti4Se8 | 21.383 | 33 | −194.54417 |  | 0.0209 |
| VASP | r2scan+rvv10 (spin) | 500 | Li1Ti4Se8 | 21.383 | 33 | −194.54417 |  | 0.0211 |
| VASP | r2scan+rvv10 (spin) | 500 | Li1Ti4Se8 | 21.383 | 33 | −194.54417 |  | 0.0207 |
| VASP | r2scan+rvv10 (spin) | 500 | Li1Ti4Se8 | 21.383 | 33 | −194.54417 |  | 0.0204 |
| VASP | r2scan+rvv10 (spin) | 500 | Li1Ti4Se8 | 21.383 | 51 | −194.54366 |  | 0.0223 |
| VASP | r2scan+rvv10 (spin) | 600 | Li1Ti4Se8 | 21.383 | 55 | −194.59493 | −0.110 | 0.0228 |
| VASP | r2scan+rvv10 (spin) | 600 | Li1Ti4Se8 | 21.383 | 55 | −194.59493 | −0.107 | 0.0229 |
| VASP | r2scan+rvv10 (spin) | 500 | Li1Se6Ti3 | 21.516 | 5 | −147.35716 |  | 0.0695 |
| VASP | r2scan+rvv10 (spin) | 600 | Li1Se6Ti3 | 21.017 | 10 | −147.43232 | 0.019 | 0.0093 |
| VASP | r2scan+rvv10 (spin) | 600 | Li1Se6Ti3 | 21.012 | 10 | −147.43217 | 0.058 | 0.0074 |
| VASP | r2scan+rvv10 | 500 | Li1Se6Ti3 | 21.017 | 19 | −147.38735 |  | 0.0125 |
| VASP | r2scan+rvv10 (spin) | 500 | Li1Se6Ti3 | 21.017 | 19 | −147.38950 |  | 0.0111 |
| VASP | r2scan+rvv10 (spin) | 600 | Li1Se6Ti3 | 21.017 | 43 | −147.43830 | 0.048 | 0.0091 |
| VASP | r2scan+rvv10 (spin) | 500 | Li1Ti5Se10 | 22.326 | 10 | −241.59656 |  | 0.0716 |
| VASP | r2scan+rvv10 (spin) | 600 | Li1Ti5Se10 | 21.518 | 19 | −241.72163 | −0.005 | 0.0012 |
| VASP | r2scan+rvv10 (spin) | 600 | Li1Ti5Se10 | 21.512 | 19 | −241.72160 | −0.001 | 0.0028 |
| VASP | r2scan+rvv10 (spin) | 500 | Li1Ti5Se10 | 21.518 | 50 | −241.66863 |  | 0.0137 |
| VASP | r2scan+rvv10 | 500 | Li1Ti5Se10 | 21.518 | 50 | −241.66863 |  | 0.0127 |
| VASP | r2scan+rvv10 | 600 | Li1Ti5Se10 | 21.518 | 91 | −241.74056 | 0.014 | 0.0125 |
| VASP | r2scan+rvv10 (spin) | 500 | Ti6Se12Li1 | 22.142 | 6 | −288.61444 |  | 0.0750 |
| VASP | r2scan+rvv10 (spin) | 600 | Ti6Se12Li1 | 21.372 | 13 | −288.77690 | 0.061 | 0.0239 |
| VASP | r2scan+rvv10 | 500 | Ti6Se12Li1 | 21.372 | 24 | −288.79265 |  | 0.0785 |
| VASP | r2scan+rvv10 (spin) | 500 | Ti6Se12Li1 | 21.372 | 24 | −288.79265 |  | 0.0778 |
| VASP | r2scan+rvv10 (spin) | 500 | Ti6Se12Li1 | 21.372 | 24 | −288.79265 |  | 0.0784 |
| VASP | r2scan+rvv10 (spin) | 500 | Ti6Se12Li1 | 21.372 | 24 | −288.79302 |  | 0.0782 |
| VASP | r2scan+rvv10 (spin) | 500 | Ti6Se12Li1 | 21.372 | 24 | −288.79315 |  | 0.0782 |
| VASP | r2scan+rvv10 (spin) | 500 | Ti6Se12Li1 | 21.372 | 24 | −288.79270 |  | 0.0788 |
| VASP | r2scan+rvv10 (spin) | 600 | Ti6Se12Li1 | 21.372 | 43 | −288.86933 | 0.056 | 0.0747 |
| VASP | r2scan+rvv10 (spin) | 600 | Ti6Se12Li1 | 21.372 | 43 | −288.86933 | 0.050 | 0.0744 |
| VASP | r2scan+rvv10 (spin) | 500 | Li1Ti2Se4 | 20.831 | 13 | −100.19848 |  | 0.1336 |
| VASP | r2scan+rvv10 (spin) | 600 | Li1Ti2Se4 | 20.419 | 18 | −100.25704 | −0.068 | 0.0213 |
| VASP | r2scan+rvv10 | 500 | Li1Ti2Se4 | 20.419 | 50 | −100.20765 |  | 0.0326 |
| VASP | r2scan+rvv10 (spin) | 500 | Li1Ti2Se4 | 20.419 | 50 | −100.22365 |  | 0.0338 |
| VASP | r2scan+rvv10 (spin) | 500 | Li1Ti2Se4 | 20.419 | 50 | −100.20771 |  | 0.0322 |
| VASP | r2scan+rvv10 (spin) | 500 | Li2Ti4Se8 | 20.419 | 30 | −200.45715 |  | 0.0440 |
| VASP | r2scan+rvv10 (spin) | 500 | Li2Ti4Se8 | 20.419 | 61 | −200.42044 |  | 0.0386 |
| VASP | r2scan+rvv10 (spin) | 500 | Li1Ti2Se4 | 20.419 | 72 | −100.22226 |  | 0.0354 |
| VASP | r2scan+rvv10 (spin) | 500 | Li2Ti4Se8 | 20.419 | 62 | −200.41284 |  | 0.0407 |
| VASP | r2scan+rvv10 (spin) | 500 | Li1Ti2Se4 | 20.419 | 69 | −100.22395 |  | 0.0275 |
| VASP | r2scan+rvv10 (spin) | 600 | Li1Ti2Se4 | 20.419 | 112 | −100.25326 | −0.001 | 0.0310 |
